# A search for hops corrected by DFT for Zr2Ti: Li20Zr2Ti

Its self-consistent runs, the preliminary ones and those for corrections included. Energies and band edges depend on the cutoff and k-points, and different programs and functionals share no zero
| Program | Functional | Cutoff (eV) | Cell | Å³/atom | k-points | Energy (eV) | Pressure (GPa) | Largest force (eV/Å) |
| --- | --- | --- | --- | --- | --- | --- | --- | --- |
| VASP | r2scan+rvv10 | 600 | Zr31Ti16 | 21.727 | 23 | −989.95815 | −1.531 | 0.4260 |
| VASP | r2scan+rvv10 | 600 | Zr31Ti16 | 21.727 | 23 | −990.06149 | −1.474 | 0.2105 |
| VASP | r2scan+rvv10 | 600 | Zr31Ti16 | 21.727 | 23 | −990.09793 | −1.474 | 0.0381 |
| VASP | r2scan+rvv10 | 600 | Zr31Ti16 | 21.727 | 23 | −989.96787 | −1.533 | 0.3836 |
| VASP | r2scan+rvv10 | 600 | Zr31Ti16 | 21.727 | 23 | −990.06247 | −1.472 | 0.1762 |
| VASP | r2scan+rvv10 | 600 | Zr31Ti16 | 21.727 | 23 | −990.09779 | −1.469 | 0.0429 |
| VASP | r2scan+rvv10 | 600 | Zr31Ti16 | 21.727 | 23 | −989.10550 | −1.539 | 0.5646 |
| VASP | r2scan+rvv10 | 600 | Zr31Ti16 | 21.727 | 23 | −989.25216 | −1.468 | 0.2727 |
| VASP | r2scan+rvv10 | 600 | Zr31Ti16 | 21.727 | 23 | −989.27158 | −1.384 | 0.2203 |
| VASP | r2scan+rvv10 | 600 | Zr31Ti16 | 21.727 | 37 | −989.32446 | −1.327 | 0.7478 |
| VASP | r2scan+rvv10 | 600 | Zr31Ti16 | 21.727 | 23 | −989.10694 | −1.546 | 0.5711 |
| VASP | r2scan+rvv10 | 600 | Zr31Ti16 | 21.727 | 23 | −989.25434 | −1.474 | 0.2722 |
| VASP | r2scan+rvv10 | 600 | Zr31Ti16 | 21.727 | 23 | −989.26969 | −1.383 | 0.2035 |
| VASP | r2scan+rvv10 | 600 | Zr31Ti16 | 21.727 | 37 | −989.31639 | −1.325 | 0.7196 |
